# The study of a defect for F1-1: BaSrHgPbO4

Its self-consistent runs, the preliminary ones and those for corrections included. Energies and band edges depend on the cutoff and k-points, and different programs and functionals share no zero. A gap that is reported also takes in k-points off these meshes
| Program | Functional | Cutoff (eV) | Cell | Å³/atom | k-points | Energy (eV) | Band edges on its mesh (eV) | Pressure (GPa) | Largest force (eV/Å) |
| --- | --- | --- | --- | --- | --- | --- | --- | --- | --- |
| Our DFT code | r2scan+rvv10 | 500 | Ba1Sr1Pb1Hg1O4 | 19.245 | 23 | −37536.49146 | 8.0213 10.6791 | −0.165 | 0.0578 |
| Our DFT code | r2scan+rvv10 | 500 | Ba1Sr1Pb1Hg1O4 | 19.207 | 23 | −37536.49176 | 8.0555 10.7138 | −0.004 | 0.0026 |
| Our DFT code | r2scan+rvv10 | 500 | Ba1Sr1Pb1Hg1O4 | 19.207 | 80 | −37536.49178 | 8.0757 10.7593 | −0.004 | 0.0026 |
| Our DFT code | r2scan (the frozen core as stored) | 500 | Ba1Sr1Pb1Hg1O4 | 19.207 | 23 | −37547.66192 | 8.0706 10.7694 | 1.186 | 0.0224 |
| Our DFT code | r2scan (the frozen core as stored) | 500 | Ba1Sr1Pb1Hg1O4 | 19.207 | 80 | −37547.66191 | 8.1057 10.8147 | 1.186 | 0.0223 |
| Our DFT code | r2scan (the frozen core as stored) | 500 | Ba1Sr1Pb1Hg1O4 | 19.207 | 80 | −37547.66191 | 8.1057 10.8147 |  |  |
| Our DFT code | hse06 (the frozen core as stored) | 500 | Ba1Sr1Pb1Hg1O4 | 19.207 | 25 | −37500.57797 | 7.6315 11.0132 |  |  |
| Our DFT code | r2scan (the frozen core as stored) | 500 | Ba1Sr1Pb1Hg1O4 | 19.207 | 40 | −37547.66192 | 8.0882 10.8425 | 1.186 | 0.0223 |
| VASP | r2scan | 420 | Ba1Sr1Pb1Hg1O4 | 19.207 | 40 | −186.39332 |  | 1.143 | 0.3128 |
| VASP | r2scan+rvv10 | 420 | Ba1Sr1Pb1Hg1O4 | 19.207 | 40 | −184.54355 |  | 0.133 | 0.3376 |
| Our DFT code | r2scan | 500 | Ba1Sr1Pb1Hg1O4 | 19.207 | 23 | −37547.66964 | 8.0703 10.7688 | 1.189 | 0.0187 |
| Our DFT code | r2scan | 500 | Ba1Sr1Pb1Hg1O4 | 19.207 | 80 | −37547.66963 | 8.1053 10.8140 | 1.189 | 0.0186 |
| Our DFT code | r2scan | 500 | Ba1Sr1Pb1Hg1O4 | 19.207 | 23 | −37547.66964 | 8.0703 10.7688 |  |  |
| Our DFT code | r2scan | 500 | Ba1Sr1Pb1Hg1O4 | 19.207 | 36 | −37547.66964 | 8.1010 10.7688 |  |  |
| VASP | r2scan+rvv10 | 420 | Ba1 | 65.100 | 47 | −26.19049 |  | −0.203 | 0.0000 |
| VASP | r2scan+rvv10 | 420 | Hg1 | 26.759 | 231 | −49.05232 |  | −0.765 | 0.0000 |
| VASP | r2scan+rvv10 | 420 | La4 | 37.294 | 48 | −118.18517 |  | −0.469 | 0.0000 |
| VASP | r2scan+rvv10 | 420 | Pb1 | 31.126 | 72 | −55.89972 |  | −0.529 | 0.0000 |
| VASP | r2scan+rvv10 | 420 | Sr1 | 56.701 | 45 | −14.82894 |  | −0.125 | 0.0000 |
| Our DFT code | r2scan+rvv10 (spin) | 500 | Ba2Pb1O4 | 17.839 | 14 | −26120.64060 | 8.1252 9.8613 | −1.698 | 0.1029 |
| Our DFT code | r2scan+rvv10 | 500 | Ba2Pb1O4 | 17.528 | 12 | −26120.65423 | 8.2871 10.1485 | 0.008 | 0.0035 |
| Our DFT code | r2scan+rvv10 | 500 | Ba2Pb1O4 | 17.528 | 38 | −26120.65417 | 8.3708 10.1486 | 0.008 | 0.0035 |
| Our DFT code | r2scan+rvv10 (spin) | 500 | Sr4Pb2O8 | 15.705 | 16 | −42607.48006 | 7.6114 9.4256 | −1.455 | 0.0345 |
| Our DFT code | r2scan+rvv10 | 500 | Sr4Pb2O8 | 15.484 | 12 | −42607.49273 | 7.7562 9.6462 | 0.024 | 0.0328 |
| Our DFT code | r2scan+rvv10 | 500 | Sr4Pb2O8 | 15.484 | 42 | −42607.49448 | 7.7929 9.6461 | 0.026 | 0.0317 |
| Our DFT code | r2scan+rvv10 (spin) | 500 | La2O3 | 16.195 | 24 | −14240.64944 | 9.5354 13.7975 | 0.650 | 0.1301 |
| Our DFT code | r2scan+rvv10 | 500 | La2O3 | 16.262 | 17 | −14240.65434 | 9.4696 13.7664 | −0.061 | 0.0258 |
| Our DFT code | r2scan+rvv10 | 500 | La2O3 | 16.262 | 54 | −14240.65447 | 9.4990 13.6846 | −0.061 | 0.0258 |
| Our DFT code | r2scan+rvv10 (spin) | 500 | Ba4Pb4O8 | 22.471 | 14 | −76078.55539 | 6.5729 9.4951 | −1.368 | 0.0439 |
| Our DFT code | r2scan+rvv10 | 500 | Ba4Pb4O8 | 21.305 | 10 | −76078.64459 | 7.1467 9.8815 | 0.023 | 0.0241 |
| Our DFT code | r2scan+rvv10 | 500 | Ba4Pb4O8 | 21.305 | 40 | −76078.64443 | 7.1526 9.9597 | 0.024 | 0.0241 |
| Our DFT code | r2scan+rvv10 (spin) | 500 | La4Pb8O14 | 20.698 | 10 | −128367.80978 | 6.8699 9.7420 | −1.160 | 0.1487 |
| Our DFT code | r2scan+rvv10 | 500 | La4Pb8O14 | 19.450 | 10 | −128367.98458 | 7.7104 10.3559 | 0.053 | 0.0347 |
| Our DFT code | r2scan+rvv10 | 500 | La4Pb8O14 | 19.432 | 10 | −128367.98609 | 7.7214 10.3707 | −0.010 | 0.0035 |
| Our DFT code | r2scan+rvv10 | 500 | La4Pb8O14 | 19.432 | 46 | −128367.98668 | 7.6986 10.3468 | −0.011 | 0.0034 |
| Our DFT code | r2scan+rvv10 (spin) | 500 | Hg4O4 | 16.745 | 20 | −57564.62971 | 9.7806 11.4703 | −2.046 | 0.0794 |
| Our DFT code | r2scan+rvv10 | 500 | Hg4O4 | 16.020 | 16 | −57564.67116 | 10.6630 12.1801 | 0.017 | 0.0030 |
| Our DFT code | r2scan+rvv10 | 500 | Hg4O4 | 16.021 | 16 | −57564.67117 | 10.6609 12.1771 | −0.006 | 0.0015 |
| Our DFT code | r2scan+rvv10 | 500 | Hg4O4 | 16.021 | 60 | −57564.67091 | 10.6191 12.1772 | −0.004 | 0.0018 |
| Our DFT code | r2scan+rvv10 (spin) | 500 | Hg2Pb1O4 | 15.725 | 30 | −41834.06643 | 8.7541 9.1258 | −1.819 | 0.0424 |
| Our DFT code | r2scan+rvv10 | 500 | Hg2Pb1O4 | 15.373 | 30 | −41834.08120 | 9.1426 9.5345 | 0.135 | 0.0339 |
| Our DFT code | r2scan+rvv10 | 500 | Hg2Pb1O4 | 15.374 | 30 | −41834.08175 | 9.1416 9.5244 | 0.001 | 0.0019 |
| Our DFT code | r2scan+rvv10 | 500 | Hg2Pb1O4 | 15.374 | 112 | −41834.08174 | 9.2199 9.5248 | −0.004 | 0.0023 |
| Our DFT code | r2scan+rvv10 (spin) | 420 | Hg2Pb1O4 | 15.374 | 40 | −41833.07068 |  | 3.435 | 0.8301 |
| Our DFT code | r2scan+rvv10 | 420 | Hg2Pb1O4 | 15.374 | 40 | −41834.05610 | 9.1645 9.5246 | −0.002 | 0.0019 |
| Our DFT code | r2scan+rvv10 (spin) | 500 | Hg2O6Pb2 | 14.590 | 14 | −54885.90886 |  | −2.003 | 0.0855 |
| Our DFT code | r2scan+rvv10 | 500 | Hg2O6Pb2 | 14.266 | 19 | −54885.93217 | 9.4629 9.4629 | −0.011 | 0.0098 |
| Our DFT code | r2scan+rvv10 | 500 | Hg2O6Pb2 | 14.266 | 23 | −54885.93108 |  | −0.010 | 0.0058 |
| Our DFT code | r2scan+rvv10 (spin) | 420 | Hg2O6Pb2 | 14.266 | 23 | −54885.89716 |  | −0.007 | 0.0056 |
| Our DFT code | r2scan+rvv10 | 420 | Hg2O6Pb2 | 14.266 | 23 | −54885.89716 |  | −0.007 | 0.0056 |
| Our DFT code | r2scan+rvv10 | 500 | Hg2O6Pb2 | 14.266 | 125 | −54885.92664 |  | −0.019 | 0.0079 |
| Our DFT code | r2scan+rvv10 (spin) | 420 | Hg2O6Pb2 | 14.266 | 23 | −54885.00314 |  | 2.168 | 0.2906 |

Its other runs
| Program | Run | Functional | Cutoff or basis | Atoms | k-mesh | Charge | Energy (eV) | Levels round the gap (eV) |
| --- | --- | --- | --- | --- | --- | --- | --- | --- |
| VASP | supercell | pbesol | 300 eV | 64 | one point |  | −348.71783 | 1.663 1.666 4.167 4.394 |
| VASP | supercell | pbesol | 300 eV | 64 | one point | +1 | −357.28499 | 1.832 1.845 4.289 4.534 |
| VASP | supercell | pbesol | 300 eV | 64 | one point | -1 | −350.02257 | 2.006 2.918 4.315 4.438 |
| VASP | supercell | pbesol | 300 eV | 64 | one point | -1 | −349.98821 | 2.112 2.889 4.316 4.488 |
| VASP | supercell | pbesol | 300 eV | 64 | one point | -1 | −349.74734 | 1.895 3.114 4.200 4.314 |
| VASP | supercell | pbesol | 300 eV | 64 | one point | -1 | −349.98946 | 2.123 2.896 4.319 4.489 |
| VASP | supercell | pbesol | 300 eV | 64 | one point | -1 | −349.98760 | 2.131 2.900 4.319 4.490 |
| VASP | supercell | pbesol | 300 eV | 64 | one point |  | −353.29301 | 1.842 3.321 4.339 4.504; 1.831 1.866 3.703 4.353 |
| VASP | supercell | pbesol | 300 eV | 64 | one point |  | −353.28965 | 1.830 3.320 4.344 4.510; 1.822 1.854 3.711 4.356 |
| VASP | supercell | pbesol | 300 eV | 64 | one point |  | −353.29060 | 1.837 3.315 4.343 4.515; 1.827 1.862 3.704 4.356 |
| VASP | supercell | r2scan+rvv10 | 420 eV | 64 | one point |  | −1476.44662 | 1.846 1.850 4.728 4.949 |
| VASP | supercell | r2scan+rvv10 | 420 eV | 64 | one point | +1 | −1496.71974 | 2.021 2.040 4.847 5.086 |
| VASP | supercell | r2scan+rvv10 | 420 eV | 64 | one point | -1 | −1488.62082 | 2.235 3.216 4.866 4.974 |
| VASP | supercell | r2scan+rvv10 | 420 eV | 64 | one point |  | −1492.32257 | 2.041 3.542 4.897 5.065; 2.019 2.081 4.284 4.914 |
| VASP | supercell distorted for a carrier | pbesol | 300 eV | 64 | one point | +1 | −356.44021 | 1.865 1.877 2.947 4.360 |
| VASP | supercell distorted for a carrier | pbesol | 300 eV | 64 | one point | +1 | −356.47736 | 1.832 1.865 2.926 4.345 |
| VASP | supercell distorted for a carrier | pbesol | 300 eV | 64 | one point | +1 | −356.37311 | 1.862 1.876 2.890 4.253 |
| VASP | supercell distorted for a carrier | pbesol | 300 eV | 64 | one point | +1 | −357.11383 | 1.850 1.875 4.128 4.299 |
| VASP | supercell distorted for a carrier | pbesol | 300 eV | 64 | one point | +1 | −357.03114 | 1.858 1.875 4.039 4.242 |
| VASP | supercell distorted for a carrier | r2scan+rvv10 | 420 eV | 64 | one point | +1 | −1495.76277 | 2.041 2.071 3.250 4.853 |
| VASP | supercell distorted for a carrier | r2scan+rvv10 | 420 eV | 64 | one point | +1 | −1495.72495 | 2.060 2.081 3.290 4.881 |
| VASP | supercell | pbesol | 300 eV | 64 | one point | +1 | −357.28469 | 1.835 1.850 4.291 4.537 |
| VASP | supercell | pbesol | 300 eV | 64 | one point | +1 | −357.28534 | 1.835 1.847 4.289 4.536 |
| VASP | supercell | pbesol | 300 eV | 64 | one point |  | −348.71464 | 1.667 1.669 4.167 4.400 |
